# Carrier masses: K2Ca2Ge3F18, polymorph S49

The nominal charges in K2Ca2Ge3F18 are K +1, Ca +2, Ge +4 and F -1.

Band edges (VASP, r²SCAN without spin–orbit coupling; interpolated by BoltzTraP2)
| State | Share that it stands for at 300 K | k-points | Valence top (eV) | Conduction bottom (eV) | Gap (eV) | Fit's miss at held-out points (meV) |
| --- | --- | --- | --- | --- | --- | --- |
| S49 | 1.00 | 183 | −1.695 | 5.312 | 7.007 | 0.3 |

Effective masses at 300 K and a net doping of 10¹⁷ per cm³, in mₑ (BoltzTraP2; the conductivity mass is the harmonic mean of three perpendicular axes; k and [u v w], a lattice direction within 8°, refer to the cell that was run, which may be oblique and unlike the conventional one, and directions in round brackets are Cartesian in its frame; ± is the largest change with a tenth of the k-points left out)
| State | Carriers | Edge's character in the run that relaxed the cell | Edge at k | Valleys there, with spin | Band's width (eV) | Conductivity mass | Lightest | Heaviest | Density-of-states mass |
| --- | --- | --- | --- | --- | --- | --- | --- | --- | --- |
| S49 | holes | F p 99% | (0, 0.5, 0.5) | 2 | 0.03 | over 30 | over 30 along [1 1 0] | over 30 along [1 0 1] | flat |
| S49 | electrons | Ge s 38%, F p 21%, F s 17%, K s 12%, Ca s 11% | (0, 0, 0) | 2 | 0.88 | 0.716 ± 0.001 | 0.71 along (−0.25, 0.15, 0.96) | 0.72 along [2 −1 1] | 0.70 |

The undoped crystal, with the gap for atoms at rest widened by 5.70 eV, as the dielectric-dependent hybrid of r²SCAN widens it
| State | T (K) | Gap (eV) | N_c (per cm³) | N_v (per cm³) | Carriers of each kind (per cm³) |
| --- | --- | --- | --- | --- | --- |
| S49 | 300 | 12.70 | 1.5×10¹⁹ | 2.0×10²¹ | 3.5×10⁻⁸⁷ |
| S49 | 600 | 12.70 | 4.3×10¹⁹ | 3.3×10²¹ | 1.7×10⁻³³ |
| S49 | 900 | 12.70 | 8.2×10¹⁹ | 4.8×10²¹ | 1.7×10⁻¹⁵ |

The doped crystal at 300 K with one time between collisions (none for a conductivity mass over 3, and no Hall factor across an axis with such a mass)
| State | Carriers | Hall factor at 10¹⁷, for a field along the lightest, middle and heaviest axes |
| --- | --- | --- |
| S49 | electrons | 1.00, 1.00, 1.00 |

No mobility from the Boltzmann equation
For holes: The holes' conductivity mass is over 3 electron masses, so they would go only about an atomic spacing between collisions, and band transport doesn't describe them.
For electrons: It would need the static permittivity and the elastic constants of this cell from DFT.

Wall time and hardware
VASP, r²SCAN, the density and the bands at 183 k-points, with their fit; 50 atoms; 13431 s on 16 CPUs (AMD EPYC)
BoltzTraP2, four fits of the bands with their transport sums; 50 atoms; 28 s on 4 CPUs (AMD EPYC)
BoltzTraP2, one fit with the sums for the Hall factor; 50 atoms; 24 s on 16 CPUs (AMD EPYC)
